# A molecule's splitting by DFT for S1: In2Ni3Si3

Its self-consistent runs, the preliminary ones and those for corrections included. Energies and band edges depend on the cutoff and k-points, and different programs and functionals share no zero. A gap that is reported also takes in k-points off these meshes
| Program | Functional | Cutoff (eV) | Cell | Å³/atom | k-points | Energy (eV) | Band edges on its mesh (eV) | Pressure (GPa) | Largest force (eV/Å) |
| --- | --- | --- | --- | --- | --- | --- | --- | --- | --- |
| Our DFT code | r2scan | 500 | Ni12In8Si12 | 15.059 | 13 | −122716.00786 |  | 1.189 | 0.0705 |
| Our DFT code | r2scan | 500 | Ni12In8Si12 | 15.239 | 42 | −122716.09877 |  | 0.012 | 0.0057 |
| Our DFT code | r2scan | 500 | Ni12In8Si12 | 15.239 | 98 | −122716.09530 |  | 0.020 | 0.0298 |
| Our DFT code | r2scan | 500 | In8Si12Ni12 | 22.111 | 42 | −122715.17299 |  | −0.573 | 0.2450 |
| Our DFT code | r2scan | 500 | In8Si12Ni12 | 22.111 | 42 | −122715.18937 |  | −0.641 | 0.2463 |
| Our DFT code | r2scan | 500 | H2 | 975.000 | 1 | −31.89127 | −10.8019 0.0807 | 0.000 | 0.0089 |
| Our DFT code | r2scan | 500 | In16Si24Ni24H2 | 21.440 | 13 | −245461.23797 |  | −0.449 | 0.2501 |
| Our DFT code | r2scan | 500 | In16Si24Ni24 | 22.111 | 13 | −245430.39831 |  | −0.550 | 0.2369 |
| Our DFT code | r2scan | 500 | In16Si24Ni24H2 | 21.440 | 13 | −245461.09659 |  | −0.338 | 0.2301 |
| Our DFT code | r2scan | 500 | In16Si24Ni24H2 | 21.440 | 13 | −245460.96852 |  | −0.600 | 0.2396 |
| Our DFT code | r2scan | 500 | In16Si24Ni24 | 22.111 | 13 | −245430.43721 |  | −0.615 | 0.2379 |
| Our DFT code | r2scan | 500 | In16Si24Ni24H2 | 21.440 | 13 | −245461.01949 |  | −0.421 | 0.2309 |
| Our DFT code | r2scan | 500 | In16Si24Ni24H2 | 21.440 | 13 | −245460.80636 |  | −0.567 | 0.2541 |
| Our DFT code | r2scan | 500 | In16Si24Ni24H2 | 21.440 | 13 | −245460.93399 |  | −0.555 | 0.2986 |
| Our DFT code | r2scan | 500 | In16Si24Ni24H2 | 21.440 | 13 | −245461.25890 |  | −0.423 | 0.2490 |
| Our DFT code | r2scan | 500 | In16Si24Ni24H2 | 21.440 | 13 | −245461.26719 |  | −0.388 | 0.2299 |
| Our DFT code | r2scan | 500 | In16Si24Ni24H2 | 21.440 | 13 | −245461.30860 |  | −0.384 | 0.3178 |
| Our DFT code | r2scan | 500 | In16Si24Ni24H2 | 21.440 | 13 | −245462.28319 |  | −0.522 | 0.4261 |
| Our DFT code | r2scan | 500 | In16Si24Ni24H2 | 21.440 | 13 | −245462.28092 |  | −0.540 | 0.4731 |
| Our DFT code | r2scan | 500 | In16Si24Ni24H2 | 21.440 | 13 | −245462.28369 |  | −0.527 | 0.2586 |
| Our DFT code | r2scan | 500 | In16Si24Ni24H2 | 21.440 | 13 | −245462.28106 |  | −0.539 | 0.2491 |
| Our DFT code | r2scan | 500 | In16Si24Ni24H2 | 21.440 | 13 | −245462.29104 |  | −0.539 | 0.2479 |
| Our DFT code | r2scan | 500 | In16Si24Ni24H2 | 21.440 | 13 | −245461.89676 |  | −0.394 | 0.2304 |
| Our DFT code | r2scan | 500 | In16Si24Ni24H2 | 21.440 | 25 | −245461.25710 |  | −0.388 | 0.2303 |
| Our DFT code | r2scan | 500 | In16Si24Ni24 | 22.111 | 25 | −245430.37827 |  | −0.556 | 0.2599 |
| Our DFT code | r2scan | 500 | In16Si24Ni24H2 | 21.440 | 25 | −245461.88210 |  | −0.393 | 0.2023 |
